# A molecule's splitting by DFT for F1-1: Ti2Si3Se9O

Its self-consistent runs, the preliminary ones and those for corrections included. Energies and band edges depend on the cutoff and k-points, and different programs and functionals share no zero. A gap that is reported also takes in k-points off these meshes
| Program | Functional | Cutoff (eV) | Cell | Å³/atom | k-points | Energy (eV) | Band edges on its mesh (eV) | Pressure (GPa) | Largest force (eV/Å) |
| --- | --- | --- | --- | --- | --- | --- | --- | --- | --- |
| Our DFT code | r2scan | 500 | Ti4Si6O2Se18 | 23.927 | 9 | −113620.31851 | 6.9297 6.9892 | 0.534 | 0.0680 |
| Our DFT code | r2scan | 500 | Ti4Si6O2Se18 | 23.927 | 30 | −113620.31973 | 6.9360 6.9748 | 0.634 | 0.0014 |
| Our DFT code | r2scan | 500 | Ti4Si6O2Se18 | 23.927 | 48 | −113620.31988 | 6.9406 6.9706 | 0.633 | 0.0030 |
| Our DFT code | r2scan | 500 | Se18Si6O2Ti4 | 72.873 | 12 | −113619.91600 | −1.2537 −1.0401 | 0.043 | 0.2108 |
| Our DFT code | r2scan | 500 | Se18Si6O2Ti4 | 72.873 | 12 | −113619.91832 |  | 0.026 | 0.2351 |
| Our DFT code | r2scan | 500 | Se18Si6O2Ti4 | 72.873 | 12 | −113619.91914 |  | 0.040 | 0.1641 |
| Our DFT code | r2scan (spin) | 500 | O2 | 975.000 | 1 | −1131.96611 | −7.3214 −3.9109 | −0.000 | 0.0026 |
| Our DFT code | r2scan (spin) | 500 | O2 | 975.000 | 1 | −1131.96611 | −7.3214 −3.9109 | −0.000 | 0.0023 |
| Our DFT code | r2scan (spin) | 500 | Se36Si12O6Ti8 | 70.523 | 3 | −228371.03589 | −1.1762 −0.9906 | 0.067 | 0.6431 |
| Our DFT code | r2scan | 500 | Se36Si12O4Ti8 | 72.873 | 3 | −227239.82679 |  | 0.027 | 0.2365 |
| Our DFT code | r2scan (spin) | 500 | Se36Si12O6Ti8 | 70.523 | 3 | −228370.52487 | −1.2999 −1.1129 | 0.092 | 1.0161 |
| Our DFT code | r2scan | 500 | Se36Si12O4Ti8 | 72.873 | 3 | −227239.82805 |  | 0.041 | 0.1633 |
| Our DFT code | r2scan (spin) | 500 | Se36Si12O6Ti8 | 70.523 | 3 | −228371.08105 | −1.1780 −1.0045 | 0.067 | 0.6312 |
| Our DFT code | r2scan (spin) | 500 | Se36Si12O6Ti8 | 70.523 | 3 | −228371.08187 | −1.1772 −1.0067 | 0.056 | 0.6503 |
| Our DFT code | r2scan (spin) | 500 | Se36Si12O6Ti8 | 70.523 | 3 | −228371.09251 | −1.1772 −1.0031 | 0.061 | 0.6232 |
| Our DFT code | r2scan (spin) | 500 | Se36Si12O6Ti8 | 70.523 | 3 | −228371.10328 | −1.1747 −1.0027 | 0.049 | 0.6926 |
| Our DFT code | r2scan (spin) | 500 | Se36Si12O6Ti8 | 70.523 | 3 | −228371.80324 | −1.2052 −0.9938 | 0.022 | 0.3297 |
| Our DFT code | r2scan (spin) | 500 | Se36Si12O6Ti8 | 70.523 | 3 | −228371.79938 | −1.2050 −0.9942 | 0.022 | 0.2369 |
| Our DFT code | r2scan (spin) | 500 | Se36Si12O6Ti8 | 70.523 | 3 | −228371.76406 | −1.2037 −0.9926 | 0.027 | 0.3744 |
| Our DFT code | r2scan (spin) | 500 | Se36Si12O6Ti8 | 70.523 | 3 | −228371.63545 | −1.2050 −0.9912 | 0.037 | 0.7684 |
| Our DFT code | r2scan (spin) | 500 | Se36Si12O6Ti8 | 70.523 | 3 | −228371.35665 | −1.2121 −0.9913 | 0.047 | 1.3427 |
| Our DFT code | r2scan (spin) | 500 | Se36Si12O6Ti8 | 70.523 | 3 | −228371.09198 | −1.2295 −1.0262 | 0.044 | 1.4780 |
| Our DFT code | r2scan (spin) | 500 | Se36Si12O6Ti8 | 70.523 | 3 | −228371.01380 | −1.2370 −1.0494 | 0.049 | 1.3702 |
| Our DFT code | r2scan (spin) | 500 | Se36Si12O6Ti8 | 70.523 | 3 | −228371.02144 | −1.2353 −1.0509 | 0.054 | 1.4048 |
| Our DFT code | r2scan (spin) | 500 | Se36Si12O6Ti8 | 70.523 | 3 | −228371.03408 | −1.2310 −1.0471 | 0.056 | 1.4610 |
| Our DFT code | r2scan (spin) | 500 | Se36Si12O6Ti8 | 70.523 | 3 | −228371.03088 |  | 0.061 | 1.4554 |
| Our DFT code | r2scan (spin) | 500 | Se36Si12O6Ti8 | 70.523 | 3 | −228370.68122 | −1.2198 −1.0493 | 0.085 | 1.2062 |
| Our DFT code | r2scan (spin) | 500 | Se36Si12O6Ti8 | 70.523 | 3 | −228370.78965 |  | 0.054 | 0.7994 |
| Our DFT code | r2scan (spin) | 500 | Se36Si12O6Ti8 | 70.523 | 3 | −228371.11299 | −1.2163 −1.0216 | 0.087 | 0.6009 |
| Our DFT code | r2scan (spin) | 500 | Se36Si12O6Ti8 | 70.523 | 3 | −228371.20090 | −1.2116 −1.0207 | 0.070 | 0.6653 |
| Our DFT code | r2scan (spin) | 500 | Se36Si12O6Ti8 | 70.523 | 3 | −228370.63169 | −1.2282 −1.0702 | 0.045 | 1.7092 |
| Our DFT code | r2scan (spin) | 500 | Se36Si12O6Ti8 | 70.523 | 3 | −228370.64041 | −1.2188 −1.0728 | 0.058 | 0.8576 |
| Our DFT code | r2scan (spin) | 500 | Se36Si12O6Ti8 | 70.523 | 3 | −228370.57040 | −1.2110 −1.0693 | 0.061 | 0.5905 |
| Our DFT code | r2scan (spin) | 500 | Se36Si12O6Ti8 | 70.523 | 3 | −228370.53921 | −1.2217 −1.0735 | 0.052 | 0.6017 |
| Our DFT code | r2scan (spin) | 500 | Se36Si12O6Ti8 | 70.523 | 3 | −228370.53731 | −1.2125 −1.0489 | 0.046 | 0.4755 |
| Our DFT code | r2scan (spin) | 500 | Se36Si12O6Ti8 | 70.523 | 3 | −228370.53575 | −1.2085 −1.0507 | 0.065 | 0.4284 |
| Our DFT code | r2scan (spin) | 500 | Se36Si12O6Ti8 | 70.523 | 3 | −228370.54313 | −1.2105 −1.0491 | 0.050 | 0.4715 |
| Our DFT code | r2scan (spin) | 500 | Se36Si12O6Ti8 | 70.523 | 3 | −228370.54302 | −1.2098 −1.0509 | 0.053 | 0.4482 |
| Our DFT code | r2scan (spin) | 500 | Se36Si12O6Ti8 | 70.523 | 3 | −228370.54510 | −1.2116 −1.0512 | 0.050 | 0.4514 |
| Our DFT code | r2scan (spin) | 500 | Se36Si12O6Ti8 | 70.523 | 3 | −228370.54536 | −1.2113 −1.0459 | 0.054 | 0.4569 |
| Our DFT code | r2scan (spin) | 500 | Se36Si12O6Ti8 | 70.523 | 3 | −228370.54632 | −1.2123 −1.0438 | 0.054 | 0.4527 |
| Our DFT code | r2scan (spin) | 500 | Se36Si12O6Ti8 | 70.523 | 3 | −228370.55317 | −1.2215 −1.0063 | 0.059 | 0.4537 |
| Our DFT code | r2scan (spin) | 500 | Se36Si12O6Ti8 | 70.523 | 3 | −228370.55525 | −1.2289 −1.0319 | 0.074 | 0.4679 |
| Our DFT code | r2scan (spin) | 500 | Se36Si12O6Ti8 | 70.523 | 3 | −228370.55245 | −1.2432 −1.0658 | 0.063 | 0.4959 |
| Our DFT code | r2scan (spin) | 500 | Se36Si12O6Ti8 | 70.523 | 3 | −228370.55653 | −1.2277 −1.0310 | 0.066 | 0.4700 |
| Our DFT code | r2scan (spin) | 500 | Se36Si12O6Ti8 | 70.523 | 3 | −228370.55663 | −1.2288 −1.0354 | 0.068 | 0.4728 |
| Our DFT code | r2scan (spin) | 500 | Se36Si12O6Ti8 | 70.523 | 3 | −228370.56695 | −1.2344 −1.0413 | 0.063 | 0.5235 |
| Our DFT code | r2scan (spin) | 500 | Se36Si12O6Ti8 | 70.523 | 3 | −228370.54943 | −1.2943 −1.1170 | 0.085 | 1.0867 |
| Our DFT code | r2scan (spin) | 500 | Se36Si12O6Ti8 | 70.523 | 3 | −228370.55166 | −1.2941 −1.1149 | 0.089 | 1.0875 |
| Our DFT code | r2scan (spin) | 500 | Se36Si12O6Ti8 | 70.523 | 3 | −228370.55239 | −1.2939 −1.1147 | 0.089 | 1.0937 |
| Our DFT code | r2scan (spin) | 500 | Se36Si12O6Ti8 | 70.523 | 3 | −228370.60711 | −1.3177 −1.1108 | 0.094 | 1.0783 |
| Our DFT code | r2scan (spin) | 500 | Se36Si12O6Ti8 | 70.523 | 3 | −228371.81718 | −1.2132 −0.9807 | 0.035 | 0.3245 |
| Our DFT code | r2scan (spin) | 500 | Se36Si12O6Ti8 | 70.523 | 3 | −228371.81761 | −1.2104 −0.9767 | 0.025 | 0.6242 |
| Our DFT code | r2scan (spin) | 500 | Se36Si12O6Ti8 | 70.523 | 3 | −228371.80192 | −1.2102 −0.9757 | 0.026 | 0.8209 |
| Our DFT code | r2scan (spin) | 500 | Se36Si12O6Ti8 | 70.523 | 3 | −228371.71624 | −1.2130 −0.9783 | 0.033 | 1.1309 |
| Our DFT code | r2scan (spin) | 500 | Se36Si12O6Ti8 | 70.523 | 3 | −228371.42512 | −1.2269 −0.9921 | 0.059 | 1.6714 |
| Our DFT code | r2scan (spin) | 500 | Se36Si12O6Ti8 | 70.523 | 3 | −228371.22024 | −1.2374 −0.9995 | 0.071 | 1.9159 |
| Our DFT code | r2scan (spin) | 500 | Se36Si12O6Ti8 | 70.523 | 3 | −228370.98419 | −1.2435 −1.0011 | 0.082 | 2.1556 |
| Our DFT code | r2scan (spin) | 500 | Se36Si12O6Ti8 | 70.523 | 3 | −228370.59059 | −1.2309 −0.9912 | 0.095 | 2.4077 |
| Our DFT code | r2scan (spin) | 500 | Se36Si12O6Ti8 | 70.523 | 3 | −228370.01768 |  | 0.085 | 0.7543 |
| Our DFT code | r2scan (spin) | 500 | Se36Si12O6Ti8 | 70.523 | 3 | −228370.35043 | −1.2644 −1.0841 | 0.121 | 1.1854 |
| Our DFT code | r2scan (spin) | 500 | Se36Si12O6Ti8 | 70.523 | 3 | −228370.39295 | −1.2655 −1.0738 | 0.131 | 1.2174 |
| Our DFT code | r2scan (spin) | 500 | Se36Si12O6Ti8 | 70.523 | 3 | −228370.44888 | −1.2699 −1.0931 | 0.121 | 1.2400 |
| Our DFT code | r2scan (spin) | 500 | Se36Si12O6Ti8 | 70.523 | 3 | −228370.54394 | −1.2741 −1.1041 | 0.084 | 1.2934 |
| Our DFT code | r2scan (spin) | 500 | Se36Si12O6Ti8 | 70.523 | 3 | −228370.69491 | −1.2768 −1.1157 | 0.083 | 1.1532 |
| Our DFT code | r2scan (spin) | 500 | Se36Si12O6Ti8 | 70.523 | 3 | −228369.98729 |  | 0.076 | 0.8836 |
| Our DFT code | r2scan (spin) | 500 | Se36Si12O6Ti8 | 70.523 | 3 | −228369.87942 |  | 0.099 | 1.3183 |
| Our DFT code | r2scan (spin) | 500 | Se36Si12O6Ti8 | 70.523 | 3 | −228369.93621 |  | 0.091 | 0.5726 |
| Our DFT code | r2scan (spin) | 500 | Se36Si12O6Ti8 | 70.523 | 3 | −228369.95097 | −1.1748 −1.1348 | 0.102 | 0.5881 |
| Our DFT code | r2scan (spin) | 500 | Se36Si12O6Ti8 | 70.523 | 3 | −228369.95225 | −1.1537 −1.1274 | 0.086 | 0.6077 |
| Our DFT code | r2scan (spin) | 500 | Se36Si12O6Ti8 | 70.523 | 3 | −228369.94770 | −1.1489 −1.1308 | 0.080 | 0.7285 |
| Our DFT code | r2scan (spin) | 500 | Se36Si12O6Ti8 | 70.523 | 3 | −228369.95371 | −1.1436 −1.1277 | 0.079 | 0.6944 |
| Our DFT code | r2scan (spin) | 500 | Se36Si12O6Ti8 | 70.523 | 3 | −228369.95414 | −1.1383 −1.1254 | 0.078 | 0.6385 |
| Our DFT code | r2scan (spin) | 500 | Se36Si12O6Ti8 | 70.523 | 3 | −228369.95491 | −1.1552 −1.1308 | 0.081 | 0.6442 |
| Our DFT code | r2scan (spin) | 500 | Se36Si12O6Ti8 | 70.523 | 3 | −228369.95223 |  | 0.080 | 0.6450 |
| Our DFT code | r2scan (spin) | 500 | Se36Si12O6Ti8 | 70.523 | 3 | −228369.97811 | −1.2550 −1.1409 | 0.090 | 0.8533 |
| Our DFT code | r2scan (spin) | 500 | Se36Si12O6Ti8 | 70.523 | 3 | −228370.17963 | −1.3006 −1.1035 | 0.152 | 0.9425 |
| Our DFT code | r2scan (spin) | 500 | Se36Si12O6Ti8 | 70.523 | 3 | −228370.18407 | −1.2887 −1.0979 | 0.137 | 1.0617 |
| Our DFT code | r2scan (spin) | 500 | Se36Si12O6Ti8 | 70.523 | 3 | −228370.18608 | −1.2881 −1.0870 | 0.148 | 1.0434 |
| Our DFT code | r2scan (spin) | 500 | Se36Si12O6Ti8 | 70.523 | 3 | −228370.18982 | −1.2894 −1.0922 | 0.144 | 1.0457 |
| Our DFT code | r2scan (spin) | 500 | Se36Si12O6Ti8 | 70.523 | 3 | −228370.26305 | −1.3076 −1.1146 | 0.138 | 1.0121 |
| Our DFT code | r2scan (spin) | 500 | Se36Si12O6Ti8 | 70.523 | 3 | −228371.81773 | −1.2131 −0.9807 | 0.035 | 0.3242 |
| Our DFT code | r2scan (spin) | 500 | Se36Si12O6Ti8 | 70.523 | 3 | −228371.81848 | −1.2103 −0.9768 | 0.026 | 0.5882 |
| Our DFT code | r2scan (spin) | 500 | Se36Si12O6Ti8 | 70.523 | 3 | −228371.81494 | −1.2094 −0.9756 | 0.025 | 0.7302 |
| Our DFT code | r2scan (spin) | 500 | Se36Si12O6Ti8 | 70.523 | 3 | −228371.79413 | −1.2092 −0.9750 | 0.026 | 0.8955 |
| Our DFT code | r2scan (spin) | 500 | Se36Si12O6Ti8 | 70.523 | 3 | −228371.71955 | −1.2121 −0.9777 | 0.033 | 1.1273 |
| Our DFT code | r2scan (spin) | 500 | Se36Si12O6Ti8 | 70.523 | 3 | −228371.57752 | −1.2209 −0.9853 | 0.046 | 1.4054 |
| Our DFT code | r2scan (spin) | 500 | Se36Si12O6Ti8 | 70.523 | 3 | −228371.32902 | −1.2335 −0.9964 | 0.065 | 1.8001 |
| Our DFT code | r2scan (spin) | 500 | Se36Si12O6Ti8 | 70.523 | 3 | −228371.16203 | −1.2401 −1.0009 | 0.073 | 2.0086 |
| Our DFT code | r2scan (spin) | 500 | Se36Si12O6Ti8 | 70.523 | 3 | −228370.94186 | −1.2442 −1.0014 | 0.082 | 2.2378 |
| Our DFT code | r2scan (spin) | 500 | Se36Si12O6Ti8 | 70.523 | 3 | −228370.59272 | −1.2299 −0.9897 | 0.092 | 2.4337 |
| Our DFT code | r2scan (spin) | 500 | Se36Si12O6Ti8 | 70.523 | 3 | −228370.13542 | −1.1082 −0.9555 | 0.099 | 2.4630 |
| Our DFT code | r2scan (spin) | 500 | Se36Si12O6Ti8 | 70.523 | 3 | −228369.95641 | −1.2672 −1.1427 | 0.085 | 0.6641 |
| Our DFT code | r2scan (spin) | 500 | Se36Si12O6Ti8 | 70.523 | 3 | −228370.35047 | −1.2638 −1.0744 | 0.116 | 1.2513 |
| Our DFT code | r2scan (spin) | 500 | Se36Si12O6Ti8 | 70.523 | 3 | −228370.44952 | −1.2714 −1.0919 | 0.124 | 1.2334 |
| Our DFT code | r2scan (spin) | 500 | Se36Si12O6Ti8 | 70.523 | 3 | −228369.93586 | −1.1471 −1.1337 | 0.084 | 0.6436 |
| Our DFT code | r2scan (spin) | 500 | Se36Si12O6Ti8 | 70.523 | 3 | −228369.94583 | −1.1871 −1.1397 | 0.078 | 0.6685 |
| Our DFT code | r2scan (spin) | 500 | Se36Si12O6Ti8 | 70.523 | 3 | −228369.93984 | −1.1487 −1.1347 | 0.073 | 0.6174 |
| Our DFT code | r2scan (spin) | 500 | Se36Si12O6Ti8 | 70.523 | 3 | −228369.95324 | −1.1367 −1.1292 | 0.079 | 0.6074 |
| Our DFT code | r2scan (spin) | 500 | Se36Si12O6Ti8 | 70.523 | 3 | −228369.95370 | −1.1343 −1.1248 | 0.077 | 0.5823 |
| Our DFT code | r2scan (spin) | 500 | Se36Si12O6Ti8 | 70.523 | 3 | −228369.94980 | −1.1513 −1.1274 | 0.090 | 0.6324 |
| Our DFT code | r2scan (spin) | 500 | Se36Si12O6Ti8 | 70.523 | 3 | −228369.95409 | −1.1486 −1.1282 | 0.083 | 0.6224 |
| Our DFT code | r2scan (spin) | 500 | Se36Si12O6Ti8 | 70.523 | 3 | −228369.95628 | −1.1666 −1.1337 | 0.081 | 0.6599 |
| Our DFT code | r2scan (spin) | 500 | Se36Si12O6Ti8 | 70.523 | 3 | −228369.95497 | −1.1707 −1.1365 | 0.077 | 0.6627 |
| Our DFT code | r2scan (spin) | 500 | Se36Si12O6Ti8 | 70.523 | 3 | −228369.95519 | −1.1592 −1.1323 | 0.078 | 0.6539 |
| Our DFT code | r2scan (spin) | 500 | Se36Si12O6Ti8 | 70.523 | 3 | −228370.00655 | −1.2738 −1.1307 | 0.075 | 0.8466 |
| Our DFT code | r2scan (spin) | 500 | Se36Si12O6Ti8 | 70.523 | 3 | −228369.67374 |  | 0.353 | 2.2394 |
| Our DFT code | r2scan (spin) | 500 | Se36Si12O6Ti8 | 70.523 | 3 | −228369.69638 |  | 0.305 | 2.2598 |
| Our DFT code | r2scan (spin) | 500 | Se36Si12O6Ti8 | 70.523 | 3 | −228369.69219 |  | 0.303 | 2.4126 |
| Our DFT code | r2scan (spin) | 500 | Se36Si12O6Ti8 | 70.523 | 3 | −228369.69311 |  | 0.299 | 2.4886 |
| Our DFT code | r2scan (spin) | 500 | Se36Si12O6Ti8 | 70.523 | 3 | −228369.69316 |  | 0.300 | 2.4630 |
| Our DFT code | r2scan (spin) | 500 | Se36Si12O6Ti8 | 70.523 | 3 | −228369.71028 |  | 0.292 | 2.6737 |
| Our DFT code | r2scan (spin) | 500 | Se36Si12O6Ti8 | 70.523 | 3 | −228371.82756 | −1.2015 −0.9888 | 0.021 | 0.3115 |
| Our DFT code | r2scan (spin) | 500 | Se36Si12O6Ti8 | 70.523 | 3 | −228371.82117 | −1.2013 −0.9953 | 0.006 | 1.1888 |
| Our DFT code | r2scan (spin) | 500 | Se36Si12O6Ti8 | 70.523 | 3 | −228371.80058 | −1.2027 −0.9972 | 0.007 | 1.4458 |
| Our DFT code | r2scan (spin) | 500 | Se36Si12O6Ti8 | 70.523 | 3 | −228371.74614 | −1.2104 −1.0032 | 0.016 | 1.5945 |
| Our DFT code | r2scan (spin) | 500 | Se36Si12O6Ti8 | 70.523 | 3 | −228371.71927 | −1.2129 −1.0048 | 0.019 | 1.6189 |
| Our DFT code | r2scan (spin) | 500 | Se36Si12O6Ti8 | 70.523 | 3 | −228371.66128 | −1.2173 −1.0089 | 0.027 | 1.7110 |
| Our DFT code | r2scan (spin) | 500 | Se36Si12O6Ti8 | 70.523 | 3 | −228371.60442 | −1.2203 −1.0101 | 0.043 | 1.4815 |
| Our DFT code | r2scan (spin) | 500 | Se36Si12O6Ti8 | 70.523 | 3 | −228371.44585 |  | 0.058 | 2.0263 |
| Our DFT code | r2scan (spin) | 500 | Se36Si12O6Ti8 | 70.523 | 3 | −228371.23788 |  | 0.094 | 2.2119 |
| Our DFT code | r2scan (spin) | 500 | Se36Si12O6Ti8 | 70.523 | 3 | −228370.71371 |  | 0.148 | 2.7144 |
| Our DFT code | r2scan (spin) | 500 | Se36Si12O6Ti8 | 70.523 | 3 | −228370.20842 |  | 0.223 | 2.6609 |
| Our DFT code | r2scan (spin) | 500 | Se36Si12O6Ti8 | 70.523 | 3 | −228369.52016 |  | 0.303 | 1.6484 |
| Our DFT code | r2scan (spin) | 500 | Se36Si12O6Ti8 | 70.523 | 3 | −228369.55633 |  | 0.296 | 1.6023 |
| Our DFT code | r2scan (spin) | 500 | Se36Si12O6Ti8 | 70.523 | 3 | −228369.71971 |  | 0.342 | 1.7794 |
| Our DFT code | r2scan (spin) | 500 | Se36Si12O6Ti8 | 70.523 | 3 | −228369.39071 |  | 0.310 | 1.3455 |
| Our DFT code | r2scan (spin) | 500 | Se36Si12O6Ti8 | 70.523 | 3 | −228369.39235 |  | 0.306 | 1.7157 |
| Our DFT code | r2scan (spin) | 500 | Se36Si12O6Ti8 | 70.523 | 3 | −228369.44617 |  | 0.262 | 1.6401 |
| Our DFT code | r2scan (spin) | 500 | Se36Si12O6Ti8 | 70.523 | 3 | −228369.44807 |  | 0.279 | 1.5456 |
| Our DFT code | r2scan (spin) | 500 | Se36Si12O6Ti8 | 70.523 | 3 | −228369.47079 |  | 0.277 | 1.5682 |
| Our DFT code | r2scan (spin) | 500 | Se36Si12O6Ti8 | 70.523 | 3 | −228369.46902 |  | 0.274 | 1.6114 |
| Our DFT code | r2scan (spin) | 500 | Se36Si12O6Ti8 | 70.523 | 3 | −228369.46475 |  | 0.264 | 1.5732 |
| Our DFT code | r2scan (spin) | 500 | Se36Si12O6Ti8 | 70.523 | 3 | −228369.46861 |  | 0.264 | 1.6188 |
| Our DFT code | r2scan (spin) | 500 | Se36Si12O6Ti8 | 70.523 | 3 | −228369.46569 |  | 0.262 | 1.5960 |
| Our DFT code | r2scan (spin) | 500 | Se36Si12O6Ti8 | 70.523 | 3 | −228369.46948 |  | 0.264 | 1.5982 |
| Our DFT code | r2scan (spin) | 500 | Se36Si12O6Ti8 | 70.523 | 3 | −228369.47383 |  | 0.262 | 1.6986 |
| Our DFT code | r2scan (spin) | 500 | Se36Si12O6Ti8 | 70.523 | 3 | −228371.44734 |  | 0.164 | 0.5626 |
| Our DFT code | r2scan (spin) | 500 | Se36Si12O6Ti8 | 70.523 | 3 | −228371.38894 | −1.0462 −1.0216 | 0.170 | 0.5927 |
| Our DFT code | r2scan (spin) | 500 | Se36Si12O6Ti8 | 70.523 | 3 | −228370.92322 | −1.1906 −1.0617 | 0.151 | 0.7112 |
| Our DFT code | r2scan (spin) | 500 | Se36Si12O6Ti8 | 70.523 | 3 | −228373.43707 |  | 0.136 | 0.4940 |
| Our DFT code | r2scan (spin) | 500 | Se36Si12O6Ti8 | 70.523 | 8 | −228371.09984 | −1.1632 −1.0158 | 0.060 | 0.6229 |
| Our DFT code | r2scan | 500 | Se36Si12O4Ti8 | 72.873 | 8 | −227239.83672 |  | 0.026 | 0.2349 |
| Our DFT code | r2scan | 500 | Se36Si12O4Ti8 | 72.873 | 3 | −227239.82674 |  | 0.027 | 0.2345 |
| Our DFT code | r2scan (spin) | 500 | Se36Si12O6Ti8 | 70.523 | 8 | −228370.56577 | −1.2183 −1.0427 | 0.067 | 0.4724 |
| Our DFT code | r2scan | 500 | Se36Si12O4Ti8 | 72.873 | 3 | −227239.82675 |  | 0.029 | 0.2352 |
| Our DFT code | r2scan (spin) | 500 | Se36Si12O6Ti8 | 70.523 | 8 | −228373.44704 |  | 0.135 | 0.4971 |
